# More states and competing phases in DFT: Be6Si2SeCl24

DFT here is VASP in r²SCAN+rVV10.

Se, as DFT relaxed it:
P3221; a 4.321, b 4.321, c 5.025, α 90.0, β 90.0, γ 120.0
Se 3b 0.227 0.000 0.167
Se has 2 neighbours at 2.39 Å.

The relaxation of Se on the coarser k-mesh, printed by the script:
step  energy/eV  volume/Å³  force/(eV/Å)  pressure/GPa  cycles
   1  -42.43173     93.942        0.1435        -0.918       8
   2  -42.44611     92.073        0.1413        -0.785      10
   3  -42.48799      84.55        0.1591        -0.016      11
   4  -42.49432     79.294        0.0917         0.729      10
   5   -42.4967     81.234        0.0034         0.011      10

VASP's OSZICAR for Se, on the final 9×9×7 k-mesh:
       N       E                     dE             d eps       ncg     rms          rms(c)
DAV:   1    -0.424946337211E+02   -0.42495E+02   -0.27271E-01  3408   0.328E+00    0.180E-01
DAV:   2    -0.424967003052E+02   -0.20666E-02   -0.12193E-02  4392   0.531E-01    0.134E-01
DAV:   3    -0.424969755002E+02   -0.27519E-03   -0.60972E-04  3792   0.162E-01    0.247E-02
DAV:   4    -0.424969859573E+02   -0.10457E-04   -0.82491E-05  4392   0.472E-02    0.141E-02
DAV:   5    -0.424969899570E+02   -0.39997E-05   -0.12742E-05  3912   0.255E-02    0.354E-03
DAV:   6    -0.424969902250E+02   -0.26799E-06   -0.15070E-06  3768   0.547E-03
   1 F= -.42496990E+02 E0= -.42496990E+02  d E =-.401411E-13

SiCl4, as DFT relaxed it:
C2/c; a 11.208, b 5.286, c 10.397, α 90.0, β 117.5, γ 90.0
Si 4e 0.000 0.725 0.750
Cl 8f 0.882 0.944 0.803
Cl 8f 0.883 0.495 0.079
Si has 4 Cl at 2.02 Å.

The relaxation of SiCl4 on the coarser k-mesh, printed by the script:
step  energy/eV  volume/Å³  force/(eV/Å)  pressure/GPa  cycles
   1  -77.90845    344.427        0.0188        -0.556       8
   2  -77.93537    337.584        0.0195        -0.538       9
   3  -78.00102    321.199        0.0409        -0.461      10
   4  -78.05795    306.302         0.069        -0.318      10
   5  -78.10688    290.799        0.0832        -0.097       9
   6  -78.13405    273.101        0.0755         0.259      10
   7  -78.13461    273.053        0.0203         0.096      10
   8  -78.13467    273.416        0.0261        -0.012      11
   9  -78.13489    273.156        0.0028         0.074      10

VASP's OSZICAR for SiCl4, on the final 5×4×3 k-mesh:
       N       E                     dE             d eps       ncg     rms          rms(c)
DAV:   1    -0.781464091702E+02   -0.78146E+02   -0.17178E+00  2998   0.783E+00    0.345E+00
DAV:   2    -0.781355099663E+02    0.10899E-01   -0.47007E-02  3380   0.992E-01    0.231E+00
DAV:   3    -0.781351777924E+02    0.33217E-03   -0.21676E-02  3379   0.593E-01    0.137E-01
DAV:   4    -0.781348875564E+02    0.29024E-03   -0.15338E-03  3524   0.198E-01    0.881E-02
DAV:   5    -0.781348878581E+02   -0.30171E-06   -0.23093E-04  3613   0.619E-02    0.528E-02
DAV:   6    -0.781348988294E+02   -0.10971E-04   -0.33371E-05  3588   0.266E-02    0.185E-02
DAV:   7    -0.781349004027E+02   -0.15733E-05   -0.46326E-06  2621   0.125E-02
   1 F= -.78134900E+02 E0= -.78134900E+02  d E =-.164338E-15

Se3Cl2, as DFT relaxed it:
P21/c; a 6.963, b 7.951, c 10.833, α 90.0, β 119.3, γ 90.0
Se 4e 0.264 0.856 0.837
Se 4e 0.737 0.864 0.175
Se 4e 0.996 0.751 0.095
Cl 4e 0.241 0.986 0.169
Cl 4e 0.758 0.519 0.015
Se has 2 or 6 Cl at 2.34–3.81 Å (and the next at 3.96); Se–Se contacts of 2.22 Å.

The relaxation of Se3Cl2 on the coarser k-mesh, printed by the script:
step   energy/eV  volume/Å³  force/(eV/Å)  pressure/GPa  cycles
   1  -221.03808    557.776        0.2087        -0.566       8
   2  -221.09087    546.675        0.2113         -0.39      10
   3  -221.16744    532.495        0.1419        -0.173      11
   4  -221.19099    521.519        0.0333         0.072       9
   5  -221.18957     521.53        0.0263         0.065      10
   6  -221.19313    522.894        0.0038         0.039      10

VASP's OSZICAR for Se3Cl2, on the final 4×3×3 k-mesh:
       N       E                     dE             d eps       ncg     rms          rms(c)
DAV:   1    -0.221189082140E+03   -0.22119E+03   -0.24259E+00  2586   0.696E+00    0.188E+00
DAV:   2    -0.221194642983E+03   -0.55608E-02   -0.86119E-02  2952   0.907E-01    0.103E+00
DAV:   3    -0.221196487400E+03   -0.18444E-02   -0.14104E-02  3084   0.426E-01    0.399E-01
DAV:   4    -0.221197108968E+03   -0.62157E-03   -0.24176E-03  2800   0.165E-01    0.909E-02
DAV:   5    -0.221197111527E+03   -0.25594E-05   -0.22561E-04  2980   0.567E-02    0.248E-02
DAV:   6    -0.221197118358E+03   -0.68311E-05   -0.49540E-05  2800   0.218E-02    0.957E-03
DAV:   7    -0.221197121231E+03   -0.28725E-05   -0.37644E-06  1664   0.741E-03
   1 F= -.22119712E+03 E0= -.22119712E+03  d E =-.527914E-22

SeCl, as DFT relaxed it:
P21/c; a 7.069, b 13.703, c 4.791, α 90.0, β 95.6, γ 90.0
Se 4e 0.400 0.142 0.079
Se 4e 0.203 0.452 0.307
Cl 4e 0.669 0.354 0.363
Cl 4e 0.947 0.850 0.512
Se has 1 Cl at 2.25 Å; Se–Se contacts of 2.22 Å.

The relaxation of SeCl on the coarser k-mesh, printed by the script:
step   energy/eV  volume/Å³  force/(eV/Å)  pressure/GPa  cycles
   1  -163.40473    558.226        0.0841        -0.857       8
   2  -163.46794    547.132        0.0771         -0.81       9
   3  -163.61132    520.542        0.0731        -0.672      10
   4  -163.72653     493.85        0.0774          -0.4      11
   5   -163.7872    470.631        0.0694        -0.058      11
   6  -163.79283    459.178          0.05         0.122      11
   7  -163.79178    457.336        0.0395         0.113      11
   8  -163.79554    462.838        0.0161         0.026      10
   9    -163.796    461.861        0.0084         0.023      10

VASP's OSZICAR for SeCl, on the final 5×4×2 k-mesh:
       N       E                     dE             d eps       ncg     rms          rms(c)
DAV:   1    -0.163805531595E+03   -0.16381E+03   -0.20731E+00  3432   0.685E+00    0.188E+00
DAV:   2    -0.163792421100E+03    0.13110E-01   -0.55069E-02  4008   0.101E+00    0.117E+00
DAV:   3    -0.163794630338E+03   -0.22092E-02   -0.32131E-02  3916   0.585E-01    0.260E-01
DAV:   4    -0.163793825104E+03    0.80523E-03   -0.54601E-03  3744   0.325E-01    0.124E-01
DAV:   5    -0.163793886119E+03   -0.61015E-04   -0.10452E-03  3852   0.104E-01    0.459E-02
DAV:   6    -0.163793879565E+03    0.65538E-05   -0.48802E-05  4368   0.358E-02    0.168E-02
DAV:   7    -0.163793882663E+03   -0.30976E-05   -0.18584E-05  3088   0.160E-02
   1 F= -.16379388E+03 E0= -.16379388E+03  d E =-.548812E-12
